# The study of self-trapping for S2: K4TlSb6AuO18

Its other runs
| Program | Run | Functional | Cutoff or basis | Atoms | k-mesh | Energy (eV) | Levels round the gap (eV) |
| --- | --- | --- | --- | --- | --- | --- | --- |
| VASP | supercell | pbesol | 300 eV | 60 | one point | −352.38075 | 2.254 2.364 4.653 4.987 |
| VASP | supercell | r2scan+rvv10 | 420 eV | 60 | one point | −864.16141 | 1.937 2.068 4.882 5.250 |
| VASP | supercell distorted for a carrier | pbesol | 300 eV | 60 | one point | −351.77995 | 2.752 2.972 4.701 4.969 |
| VASP | supercell distorted for a carrier | pbesol | 300 eV | 60 | one point | −352.06295 | 2.507 2.907 4.684 4.987 |
| VASP | supercell distorted for a carrier | pbesol | 300 eV | 60 | one point | −352.05955 | 2.502 2.909 4.683 4.989 |
| VASP | supercell distorted for a carrier | pbesol | 300 eV | 60 | one point | −351.62305 | 2.228 3.008 4.603 5.003 |
| VASP | supercell distorted for a carrier | pbesol | 300 eV | 60 | one point | −352.06137 | 2.505 2.903 4.684 4.990 |
| VASP | supercell distorted for a carrier | pbesol | 300 eV | 60 | one point | −351.73973 | 2.213 2.909 4.603 5.017 |
| VASP | supercell distorted for a carrier | pbesol | 300 eV | 60 | one point | −352.08048 | 2.502 2.883 4.689 4.990 |
| VASP | supercell distorted for a carrier | pbesol | 300 eV | 60 | one point | −352.12184 | 2.211 2.874 4.649 4.979 |
| VASP | supercell distorted for a carrier | r2scan+rvv10 | 420 eV | 60 | one point | −863.83558 | 1.933 2.706 4.851 5.240 |
| VASP | supercell distorted for a carrier | r2scan+rvv10 | 420 eV | 60 | one point | −863.76250 | 2.203 2.687 4.922 5.245 |
| VASP | supercell | pbesol | 300 eV | 60 | one point | −352.37835 | 2.254 2.378 4.652 4.986 |
| VASP | supercell | pbesol | 300 eV | 60 | one point | −352.37743 | 2.275 2.363 4.653 4.987 |
